# A search under pressure: Cs8Sr2Mn2HgPb3Br24

DFT here is VASP in r²SCAN+rVV10.

S35 at 5 GPa, as DFT relaxed it:
P1; a 8.604, b 9.895, c 16.063, α 84.0, β 74.6, γ 64.4
Cs 0.469 0.589 0.682
Cs 0.833 0.922 0.172
Cs 0.977 0.417 0.345
Cs 0.664 0.086 0.841
Cs 0.016 0.580 0.671
Cs 0.325 0.908 0.177
Cs 0.521 0.413 0.329
Cs 0.161 0.074 0.842
Sr 0.596 0.636 0.930
Sr 0.401 0.350 0.084
Mn 0.935 0.333 0.061
Mn 0.056 0.665 0.957
Hg 0.000 0.806 0.435
Pb 0.456 0.889 0.437
Pb 0.983 0.194 0.578
Pb 0.534 0.114 0.576
Br 0.770 0.682 0.517
Br 0.870 0.956 0.626
Br 0.013 0.539 0.115
Br 0.284 0.961 0.634
Br 0.833 0.336 0.747
Br 0.927 0.211 0.206
Br 0.630 0.710 0.291
Br 0.709 0.834 0.007
Br 0.663 0.347 0.513
Br 0.792 0.181 0.005
Br 0.588 0.809 0.775
Br 0.401 0.463 0.903
Br 0.291 0.674 0.496
Br 0.719 0.029 0.382
Br 0.586 0.532 0.114
Br 0.112 0.043 0.395
Br 0.364 0.287 0.726
Br 0.405 0.183 0.243
Br 0.143 0.672 0.279
Br 0.204 0.814 0.010
Br 0.241 0.324 0.494
Br 0.281 0.156 0.010
Br 0.066 0.785 0.811
Br 0.983 0.455 0.904
Cs has 9 Br at 3.36–3.80 Å; Sr has 6 Br at 2.88–3.03 Å; Mn has 6 Br at 2.51–2.74 Å; Hg has 5 Br at 2.67–2.86 Å; Pb has 6 Br at 2.76–3.13 Å.

VASP's OSZICAR for S35 at 5 GPa, and the stress from its OUTCAR, to which the script adds a correction for the finite basis (the Pulay stress):
       N       E                     dE             d eps       ncg     rms          rms(c)
DAV:   1     0.591880019415E+04    0.59188E+04   -0.15074E+05  9368   0.182E+03
DAV:   2     0.661655627420E+03   -0.52571E+04   -0.50402E+04 12128   0.676E+02
DAV:   3    -0.689644759563E+03   -0.13513E+04   -0.12678E+04 16312   0.419E+02
DAV:   4    -0.945384030860E+03   -0.25574E+03   -0.24633E+03 17920   0.222E+02
DAV:   5    -0.973488652062E+03   -0.28105E+02   -0.27407E+02 17920   0.926E+01
DAV:   6    -0.977206638053E+03   -0.37180E+01   -0.36531E+01 17848   0.313E+01    0.433E+01
DAV:   7    -0.876383960794E+03    0.10082E+03   -0.92790E+01 15480   0.607E+01    0.251E+01
DAV:   8    -0.875561022894E+03    0.82294E+00   -0.90235E+00 17880   0.181E+01    0.198E+01
DAV:   9    -0.873612024920E+03    0.19490E+01   -0.11874E+01 16824   0.158E+01    0.110E+01
DAV:  10    -0.874226512055E+03   -0.61449E+00   -0.42473E+00 16312   0.771E+00    0.957E+00
DAV:  11    -0.874464073509E+03   -0.23756E+00   -0.45970E-01 17088   0.437E+00    0.614E+00
DAV:  12    -0.874106445242E+03    0.35763E+00   -0.66697E-01 16896   0.393E+00    0.464E+00
DAV:  13    -0.874062925588E+03    0.43520E-01   -0.40771E-01 16376   0.214E+00    0.186E+00
DAV:  14    -0.874059737453E+03    0.31881E-02   -0.46515E-02 17320   0.127E+00    0.728E-01
DAV:  15    -0.874055840810E+03    0.38966E-02   -0.94309E-03 17048   0.571E-01    0.406E-01
DAV:  16    -0.874051209899E+03    0.46309E-02   -0.53657E-03 16888   0.446E-01    0.270E-01
DAV:  17    -0.874046073246E+03    0.51367E-02   -0.51253E-03 15744   0.589E-01    0.157E-01
DAV:  18    -0.874045564632E+03    0.50861E-03   -0.99704E-03 16760   0.488E-01    0.129E-01
DAV:  19    -0.874045868399E+03   -0.30377E-03   -0.26750E-03 15208   0.172E-01    0.126E-01
DAV:  20    -0.874045797226E+03    0.71173E-04   -0.19636E-04 14168   0.976E-02    0.120E-01
DAV:  21    -0.874045957431E+03   -0.16020E-03   -0.50546E-04 14704   0.118E-01    0.109E-01
DAV:  22    -0.874045957083E+03    0.34803E-06   -0.23385E-04 14464   0.506E-02    0.778E-02
DAV:  23    -0.874045948492E+03    0.85905E-05   -0.98405E-06  7024   0.261E-02
   1 F= -.87404595E+03 E0= -.87404595E+03  d E =-.118833E-46  mag=    10.0001
  in kB      49.66176    49.28335    49.40165    -0.00394    -0.04264    -0.06363
  external pressure =       49.45 kB  Pullay stress =        0.00 kB

S32 at 5 GPa, as DFT relaxed it:
P1; a 8.567, b 9.930, c 16.077, α 83.9, β 74.6, γ 64.7
Cs 0.081 0.410 0.168
Cs 0.418 0.588 0.833
Cs 0.736 0.918 0.332
Cs 0.766 0.083 0.667
Cs 0.587 0.421 0.164
Cs 0.915 0.578 0.835
Cs 0.273 0.912 0.323
Cs 0.225 0.090 0.675
Sr 0.744 0.687 0.568
Sr 0.158 0.856 0.074
Mn 0.688 0.835 0.054
Mn 0.813 0.164 0.947
Hg 0.755 0.309 0.429
Pb 0.221 0.379 0.431
Pb 0.283 0.624 0.565
Pb 0.346 0.142 0.924
Br 0.045 0.172 0.491
Br 0.425 0.850 0.504
Br 0.547 0.682 0.998
Br 0.958 0.315 0.001
Br 0.616 0.453 0.616
Br 0.874 0.543 0.388
Br 0.154 0.965 0.893
Br 0.342 0.032 0.109
Br 0.898 0.176 0.272
Br 0.592 0.833 0.736
Br 0.680 0.710 0.198
Br 0.820 0.290 0.803
Br 0.532 0.174 0.507
Br 0.981 0.831 0.488
Br 0.035 0.660 0.003
Br 0.464 0.335 0.998
Br 0.047 0.461 0.626
Br 0.475 0.529 0.374
Br 0.736 0.957 0.897
Br 0.769 0.041 0.106
Br 0.384 0.209 0.282
Br 0.118 0.790 0.717
Br 0.163 0.685 0.232
Br 0.339 0.311 0.771
Cs has 9 Br at 3.36–3.75 Å; Sr has 6 Br at 2.90–3.07 Å; Mn has 6 Br at 2.51–2.72 Å; Hg has 6 Br at 2.68–3.18 Å; Pb has 6 Br at 2.76–3.13 Å.

VASP's OSZICAR for S32 at 5 GPa, and the stress from its OUTCAR, to which the script adds a correction for the finite basis (the Pulay stress):
       N       E                     dE             d eps       ncg     rms          rms(c)
DAV:   1     0.590591971585E+04    0.59059E+04   -0.15075E+05  9352   0.182E+03
DAV:   2     0.656261033837E+03   -0.52497E+04   -0.50356E+04 12200   0.675E+02
DAV:   3    -0.692728772231E+03   -0.13490E+04   -0.12641E+04 16384   0.420E+02
DAV:   4    -0.946596781845E+03   -0.25387E+03   -0.24447E+03 17920   0.220E+02
DAV:   5    -0.974253641265E+03   -0.27657E+02   -0.27096E+02 17920   0.927E+01
DAV:   6    -0.977906687762E+03   -0.36530E+01   -0.35926E+01 17904   0.314E+01    0.438E+01
DAV:   7    -0.876339116217E+03    0.10157E+03   -0.86973E+01 15696   0.637E+01    0.251E+01
DAV:   8    -0.875559454414E+03    0.77966E+00   -0.94678E+00 17904   0.186E+01    0.199E+01
DAV:   9    -0.873623620811E+03    0.19358E+01   -0.12653E+01 16864   0.229E+01    0.109E+01
DAV:  10    -0.874325500881E+03   -0.70188E+00   -0.44723E+00 16440   0.715E+00    0.941E+00
DAV:  11    -0.874557070169E+03   -0.23157E+00   -0.48602E-01 17312   0.479E+00    0.612E+00
DAV:  12    -0.874170690361E+03    0.38638E+00   -0.71143E-01 16872   0.611E+00    0.472E+00
DAV:  13    -0.874136772252E+03    0.33918E-01   -0.57514E-01 16912   0.292E+00    0.120E+00
DAV:  14    -0.874140587947E+03   -0.38157E-02   -0.58573E-02 17104   0.166E+00    0.556E-01
DAV:  15    -0.874139918331E+03    0.66962E-03   -0.51438E-03 17408   0.470E-01    0.466E-01
DAV:  16    -0.874139278218E+03    0.64011E-03   -0.25018E-03 17416   0.252E-01    0.339E-01
DAV:  17    -0.874138859641E+03    0.41858E-03   -0.11032E-03 16144   0.217E-01    0.293E-01
DAV:  18    -0.874138165676E+03    0.69397E-03   -0.63923E-04 16416   0.325E-01    0.910E-02
DAV:  19    -0.874137659504E+03    0.50617E-03   -0.12210E-03 16000   0.244E-01    0.549E-02
DAV:  20    -0.874137622414E+03    0.37089E-04   -0.11155E-03 16272   0.192E-01    0.577E-02
DAV:  21    -0.874137642983E+03   -0.20569E-04   -0.18204E-04 13184   0.516E-02    0.483E-02
DAV:  22    -0.874137650739E+03   -0.77564E-05   -0.71326E-06  7136   0.420E-02
   1 F= -.87413765E+03 E0= -.87413765E+03  d E =-.114817E-66  mag=    10.0000
  in kB      49.39875    49.13091    49.34951     0.06910    -0.01999    -0.08237
  external pressure =       49.29 kB  Pullay stress =        0.00 kB

S52 at 5 GPa, as DFT relaxed it:
P1; a 8.590, b 9.925, c 16.070, α 83.7, β 74.6, γ 64.5
Cs 0.082 0.411 0.166
Cs 0.419 0.591 0.833
Cs 0.732 0.920 0.334
Cs 0.764 0.083 0.665
Cs 0.585 0.422 0.166
Cs 0.914 0.577 0.833
Cs 0.274 0.911 0.325
Cs 0.226 0.088 0.678
Sr 0.341 0.147 0.926
Sr 0.211 0.381 0.435
Mn 0.812 0.165 0.947
Mn 0.686 0.836 0.053
Hg 0.745 0.694 0.571
Pb 0.757 0.312 0.432
Pb 0.290 0.620 0.572
Pb 0.158 0.851 0.074
Br 0.159 0.968 0.891
Br 0.632 0.461 0.616
Br 0.877 0.547 0.384
Br 0.603 0.824 0.727
Br 0.819 0.289 0.802
Br 0.679 0.711 0.198
Br 0.952 0.319 0.002
Br 0.906 0.171 0.266
Br 0.074 0.148 0.496
Br 0.547 0.682 0.998
Br 0.453 0.831 0.509
Br 0.343 0.033 0.107
Br 0.730 0.959 0.894
Br 0.037 0.468 0.621
Br 0.445 0.539 0.376
Br 0.113 0.793 0.720
Br 0.340 0.316 0.767
Br 0.158 0.689 0.231
Br 0.466 0.339 0.998
Br 0.384 0.208 0.280
Br 0.511 0.172 0.513
Br 0.034 0.663 0.001
Br 0.973 0.818 0.492
Br 0.769 0.041 0.103
Cs has 9 Br at 3.36–3.74 Å; Sr has 6 Br at 2.85–3.01 Å; Mn has 6 Br at 2.51–2.73 Å; Hg has 6 Br at 2.68–3.19 Å; Pb has 6 Br at 2.76–3.16 Å.

VASP's OSZICAR for S52 at 5 GPa, and the stress from its OUTCAR, to which the script adds a correction for the finite basis (the Pulay stress):
       N       E                     dE             d eps       ncg     rms          rms(c)
DAV:   1     0.591667262588E+04    0.59167E+04   -0.15082E+05  9328   0.182E+03
DAV:   2     0.664060071387E+03   -0.52526E+04   -0.50356E+04 12192   0.676E+02
DAV:   3    -0.692832269647E+03   -0.13569E+04   -0.12724E+04 16448   0.421E+02
DAV:   4    -0.946765671613E+03   -0.25393E+03   -0.24446E+03 17920   0.219E+02
DAV:   5    -0.974340812279E+03   -0.27575E+02   -0.26987E+02 17920   0.921E+01
DAV:   6    -0.977944858394E+03   -0.36040E+01   -0.35419E+01 17888   0.308E+01    0.447E+01
DAV:   7    -0.876212399531E+03    0.10173E+03   -0.90105E+01 15680   0.649E+01    0.254E+01
DAV:   8    -0.875561547509E+03    0.65085E+00   -0.95153E+00 17912   0.190E+01    0.202E+01
DAV:   9    -0.873563583334E+03    0.19980E+01   -0.12980E+01 16840   0.239E+01    0.107E+01
DAV:  10    -0.874360383128E+03   -0.79680E+00   -0.49791E+00 16336   0.784E+00    0.900E+00
DAV:  11    -0.874538114485E+03   -0.17773E+00   -0.52415E-01 17480   0.511E+00    0.605E+00
DAV:  12    -0.874152253292E+03    0.38586E+00   -0.60248E-01 16936   0.521E+00    0.484E+00
DAV:  13    -0.874091663609E+03    0.60590E-01   -0.77538E-01 16624   0.335E+00    0.695E-01
DAV:  14    -0.874097429145E+03   -0.57655E-02   -0.92975E-02 15816   0.141E+00    0.490E-01
DAV:  15    -0.874097004972E+03    0.42417E-03   -0.83598E-03 17592   0.617E-01    0.505E-01
DAV:  16    -0.874096391798E+03    0.61317E-03   -0.92755E-04 17128   0.207E-01    0.366E-01
DAV:  17    -0.874095005008E+03    0.13868E-02   -0.18200E-03 15680   0.350E-01    0.122E-01
DAV:  18    -0.874094515422E+03    0.48959E-03   -0.31108E-03 16344   0.298E-01    0.107E-01
DAV:  19    -0.874094571995E+03   -0.56573E-04   -0.11609E-03 15712   0.145E-01    0.959E-02
DAV:  20    -0.874094538191E+03    0.33804E-04   -0.74259E-05 11216   0.552E-02    0.651E-02
DAV:  21    -0.874094443176E+03    0.95015E-04   -0.34769E-04 14672   0.130E-01    0.456E-02
DAV:  22    -0.874094431197E+03    0.11978E-04   -0.30017E-04 14736   0.836E-02    0.607E-02
DAV:  23    -0.874094432811E+03   -0.16140E-05   -0.81003E-05 10992   0.349E-02
   1 F= -.87409443E+03 E0= -.87409443E+03  d E =-.949307E-69  mag=    10.0000
  in kB      49.64599    49.33697    49.50112     0.03271    -0.03515    -0.13888
  external pressure =       49.49 kB  Pullay stress =        0.00 kB

CsPb2Br5 at 5 GPa, as DFT relaxed it:
I4/mcm; a 8.171, b 8.171, c 13.638, α 90.0, β 90.0, γ 90.0
Cs 4a 0.000 0.000 0.250
Pb 8h 0.341 0.841 0.500
Br 4c 0.500 0.500 0.500
Br 16l 0.150 0.650 0.358
Cs has 10 Br at 3.41–3.44 Å; Pb has 8 Br at 2.93–3.18 Å.

VASP's OSZICAR for CsPb2Br5 at 5 GPa, and the stress from its OUTCAR, to which the script adds a correction for the finite basis (the Pulay stress):
       N       E                     dE             d eps       ncg     rms          rms(c)
DAV:   1    -0.426107441804E+03   -0.42611E+03   -0.33303E+00  3464   0.109E+01    0.238E+00
DAV:   2    -0.425992702125E+03    0.11474E+00   -0.35080E-01  4048   0.354E+00    0.153E+00
DAV:   3    -0.425968826448E+03    0.23876E-01   -0.20555E-01  3840   0.206E+00    0.404E-01
DAV:   4    -0.425967359807E+03    0.14666E-02   -0.39777E-02  4032   0.114E+00    0.306E-01
DAV:   5    -0.425967677977E+03   -0.31817E-03   -0.27949E-03  3720   0.360E-01    0.624E-02
DAV:   6    -0.425967698661E+03   -0.20685E-04   -0.25003E-04  4320   0.953E-02    0.394E-02
DAV:   7    -0.425967701457E+03   -0.27958E-05   -0.38274E-05  3296   0.342E-02
   1 F= -.42596770E+03 E0= -.42596770E+03  d E =-.735279E-35
  in kB      50.27085    50.27085    50.03430     0.00000     0.00000    -0.00000
  external pressure =       50.19 kB  Pullay stress =        0.00 kB

CsHg5Br11 at 5 GPa, as DFT relaxed it:
C2/m; a 11.386, b 13.833, c 6.561, α 90.0, β 118.0, γ 90.0
Cs 2c 0.000 0.000 0.500
Hg 8j 0.190 0.170 0.191
Hg 2d 0.500 0.000 0.500
Br 8j 0.699 0.878 0.398
Br 8j 0.429 0.271 0.214
Br 2a 0.000 0.000 0.000
Br 4i 0.653 0.000 0.918
Cs has 10 Br at 3.28–3.58 Å; Hg has 2 Br at 2.46–2.49 Å.

VASP's OSZICAR for CsHg5Br11 at 5 GPa, and the stress from its OUTCAR, to which the script adds a correction for the finite basis (the Pulay stress):
       N       E                     dE             d eps       ncg     rms          rms(c)
DAV:   1    -0.424806743995E+03   -0.42481E+03   -0.36869E+00  4216   0.124E+01    0.270E+00
DAV:   2    -0.424788071428E+03    0.18673E-01   -0.21765E-01  5120   0.334E+00    0.183E+00
DAV:   3    -0.424785621842E+03    0.24496E-02   -0.34632E-02  4640   0.107E+00    0.693E-01
DAV:   4    -0.424786242752E+03   -0.62091E-03   -0.40243E-03  4872   0.424E-01    0.382E-01
DAV:   5    -0.424786418690E+03   -0.17594E-03   -0.80522E-04  4156   0.122E-01    0.705E-02
DAV:   6    -0.424786417328E+03    0.13622E-05   -0.11243E-04  5024   0.982E-02    0.413E-02
DAV:   7    -0.424786416845E+03    0.48231E-06   -0.32762E-05  3684   0.226E-02
   1 F= -.42478642E+03 E0= -.42478642E+03  d E =-.800267E-24
  in kB      49.61780    49.71814    49.85856     0.00000    -0.00000     0.09958
  external pressure =       49.73 kB  Pullay stress =        0.00 kB

CsMnBr3 at 5 GPa, as DFT relaxed it:
P63/mmc; a 7.163, b 7.163, c 6.105, α 90.0, β 90.0, γ 120.0
Cs 2d 0.667 0.333 0.250
Mn 2a 0.000 0.000 0.500
Br 6h 0.171 0.829 0.250
Cs has 12 Br at 3.58–3.66 Å; Mn has 6 Br at 2.62 Å.

VASP's OSZICAR for CsMnBr3 at 5 GPa, and the stress from its OUTCAR, to which the script adds a correction for the finite basis (the Pulay stress):
       N       E                     dE             d eps       ncg     rms          rms(c)
DAV:   1     0.113186487026E+04    0.11319E+04   -0.42135E+04  4092   0.173E+03
DAV:   2    -0.419000160550E+02   -0.11738E+04   -0.11304E+04  5148   0.751E+02
DAV:   3    -0.197111440768E+03   -0.15521E+03   -0.15023E+03  5664   0.288E+02
DAV:   4    -0.205767171666E+03   -0.86557E+01   -0.85393E+01  5440   0.579E+01
DAV:   5    -0.206174622921E+03   -0.40745E+00   -0.40231E+00  5536   0.154E+01
DAV:   6    -0.206208320650E+03   -0.33698E-01   -0.33369E-01  5392   0.319E+00    0.198E+01
DAV:   7    -0.179464496534E+03    0.26744E+02   -0.25931E+01  4624   0.805E+01    0.793E+00
DAV:   8    -0.178738995015E+03    0.72550E+00   -0.41030E+00  5152   0.310E+01    0.551E+00
DAV:   9    -0.178578221128E+03    0.16077E+00   -0.12252E+00  5056   0.166E+01    0.323E+00
DAV:  10    -0.178591623493E+03   -0.13402E-01   -0.55958E-01  4832   0.136E+01    0.123E+00
DAV:  11    -0.178603884418E+03   -0.12261E-01   -0.43805E-02  5208   0.321E+00    0.723E-01
DAV:  12    -0.178600802607E+03    0.30818E-02   -0.19383E-02  4784   0.334E+00    0.409E-01
DAV:  13    -0.178602070072E+03   -0.12675E-02   -0.63001E-03  4864   0.122E+00    0.181E-01
DAV:  14    -0.178601929710E+03    0.14036E-03   -0.69629E-04  5328   0.846E-01    0.779E-02
DAV:  15    -0.178601919854E+03    0.98559E-05   -0.44539E-04  4864   0.236E-01    0.289E-02
DAV:  16    -0.178601866703E+03    0.53152E-04   -0.75789E-05  4536   0.916E-02    0.237E-02
DAV:  17    -0.178601757286E+03    0.10942E-03   -0.89116E-06  3024   0.550E-02    0.103E-02
DAV:  18    -0.178601751410E+03    0.58762E-05   -0.12645E-05  3216   0.870E-02    0.620E-03
DAV:  19    -0.178601769501E+03   -0.18091E-04   -0.20757E-06  2280   0.572E-02    0.206E-03
DAV:  20    -0.178601769971E+03   -0.47054E-06   -0.28740E-06  2056   0.184E-02
   1 F= -.17860177E+03 E0= -.17860177E+03  d E =-.267765E-52  mag=    10.0000
  in kB      47.24981    47.24981    47.23701     0.00000    -0.00000     0.00000
  external pressure =       47.25 kB  Pullay stress =        0.00 kB

CsSr2Br5 at 5 GPa, as DFT relaxed it:
P21/c; a 9.311, b 8.011, c 12.432, α 90.0, β 90.4, γ 90.0
Cs 4e 0.493 0.932 0.670
Sr 4e 0.004 0.951 0.675
Sr 4e 0.750 0.919 0.987
Br 4e 0.452 0.815 0.931
Br 4e 0.783 0.152 0.804
Br 4e 0.777 0.680 0.724
Br 4e 0.781 0.537 0.999
Br 4e 0.955 0.327 0.587
Cs has 9 Br at 3.36–3.62 Å; Sr has 7 or 8 Br at 2.96–3.24 Å.

VASP's OSZICAR for CsSr2Br5 at 5 GPa, and the stress from its OUTCAR, to which the script adds a correction for the finite basis (the Pulay stress):
       N       E                     dE             d eps       ncg     rms          rms(c)
DAV:   1    -0.596419345711E+03   -0.59642E+03   -0.69988E+00  2752   0.838E+00    0.257E+01
DAV:   2    -0.596430102224E+03   -0.10757E-01   -0.16974E-01  4032   0.157E+00    0.144E+01
DAV:   3    -0.596428474216E+03    0.16280E-02   -0.89362E-02  3120   0.775E-01    0.182E+00
DAV:   4    -0.596427779436E+03    0.69478E-03   -0.16733E-02  3200   0.395E-01    0.185E+00
DAV:   5    -0.596428047392E+03   -0.26796E-03   -0.97685E-04  3448   0.112E-01    0.354E-01
DAV:   6    -0.596428056412E+03   -0.90197E-05   -0.14262E-04  3360   0.367E-02    0.186E-01
DAV:   7    -0.596428061698E+03   -0.52867E-05   -0.23192E-05  2376   0.131E-02
   1 F= -.59642806E+03 E0= -.59642806E+03  d E =-.671798E-13
  in kB      49.91443    49.71734    49.23905     0.00000     0.00000     0.00577
  external pressure =       49.62 kB  Pullay stress =        0.00 kB

CsBr at 5 GPa, as DFT relaxed it:
Pm-3m; a 4.021, b 4.021, c 4.021, α 90.0, β 90.0, γ 90.0
Cs 1a 0.000 0.000 0.000
Br 1b 0.500 0.500 0.500
Cs has 8 Br at 3.48 Å.

VASP's OSZICAR for CsBr at 5 GPa, and the stress from its OUTCAR, to which the script adds a correction for the finite basis (the Pulay stress):
       N       E                     dE             d eps       ncg     rms          rms(c)
DAV:   1    -0.432773861563E+02   -0.43277E+02   -0.52782E-01  1280   0.261E+00    0.160E+00
DAV:   2    -0.432732028292E+02    0.41833E-02   -0.13769E-02  1600   0.484E-01    0.889E-01
DAV:   3    -0.432722540946E+02    0.94873E-03   -0.73893E-03  1712   0.212E-01    0.328E-01
DAV:   4    -0.432723456063E+02   -0.91512E-04   -0.53955E-04  1312   0.838E-02    0.828E-02
DAV:   5    -0.432723503597E+02   -0.47534E-05   -0.17352E-05  1696   0.186E-02    0.206E-02
DAV:   6    -0.432723507335E+02   -0.37375E-06   -0.63108E-06  1472   0.645E-03    0.632E-03
DAV:   7    -0.432723512700E+02   -0.53655E-06   -0.10300E-06  1616   0.293E-03
   1 F= -.43272351E+02 E0= -.43272351E+02  d E =-.361918E-25
  in kB      49.58244    49.58244    49.58244     0.00000     0.00000     0.00000
  external pressure =       49.58 kB  Pullay stress =        0.00 kB
